# Carrier masses: Np5Ge4F28, polymorph F2

The nominal charges in Np5Ge4F28 are Np +4, Ge +2 and F -1.

Conditions
Spin–orbit coupling is left out, though it's strong in the open f shell of Np. So the moments are of spin alone, and wherever f states carry the current these values may be off by far more than their error bars.
The open shells' filling is the one in which this run settled, from one start. If another filling lies lower, the gap could differ, and the masses by far more than their error bars.

Band edges (VASP, r²SCAN+U without spin–orbit coupling; interpolated by BoltzTraP2)
| State | Share that it stands for at 300 K | k-points | Valence top (eV) | Conduction bottom (eV) | Gap (eV) | Fit's miss at held-out points (meV) |
| --- | --- | --- | --- | --- | --- | --- |
| F2-1 | 1.00 | 112 | 1.345 | 4.712 | 3.368 | 0.4 |

Spins
U − J is 5.3 eV on Np f, as fixed by matching HSE06's gap in this compound. The moments were started opposed, as in the lowest of the calculated orders, and the cell ended with 9.0 μB. That state is kept at every temperature. That parts the two spins' edges by 18 meV for holes and 25 meV for electrons. Once heat disorders the moments both spins would count alike, which can double a band's effective density of states and add up to (k/e) ln 2 to the size of its Seebeck coefficient.

Effective masses at 300 K and a net doping of 10¹⁷ per cm³, in mₑ (BoltzTraP2; the conductivity mass is the harmonic mean of three perpendicular axes; k and [u v w], a lattice direction within 8°, refer to the cell that was run, which may be oblique and unlike the conventional one, and directions in round brackets are Cartesian in its frame; ± is the largest change with a tenth of the k-points left out)
| State | Carriers | Edge's character in the run that relaxed the cell | Edge at k | Valleys there, with spin | Band's width (eV) | Conductivity mass | Lightest | Heaviest | Density-of-states mass |
| --- | --- | --- | --- | --- | --- | --- | --- | --- | --- |
| F2-1 | holes | not calculated for these bands | (0, 0.5, 0.5) | 1 | 0.14 | 5.63 ± 0.01 | 2.6 along (0.50, −0.03, 0.87) | over 30 along [0 1 0] | 5.2 |
| F2-1 | electrons | Np f | (0.5, 0, 0.5) | 1 | 0.03 | over 30 | over 30 along [−1 2 0] | over 30 along (0.04, −0.06, 1.00) | flat |

The undoped crystal, with the gap for atoms at rest as these bands have it
| State | T (K) | Gap (eV) | N_c (per cm³) | N_v (per cm³) | Carriers of each kind (per cm³) |
| --- | --- | --- | --- | --- | --- |
| F2-1 | 300 | 3.37 | 2.1×10²¹ | 2.9×10²⁰ | 4.0×10⁻⁸ |
| F2-1 | 600 | 3.37 | 3.8×10²¹ | 8.4×10²⁰ | 1.3×10⁷ |
| F2-1 | 900 | 3.37 | 5.0×10²¹ | 1.4×10²¹ | 1.0×10¹² |

No mobility from the Boltzmann equation
For holes and electrons: Moments that heat has disordered would scatter the carriers and change their bands, which this calculation leaves out.

Wall time and hardware
VASP, r²SCAN+U, the density and the bands at 112 k-points, with their fit; 37 atoms; 14149 s on 16 CPUs (Intel Xeon @ 2.80GHz)
BoltzTraP2, four fits of the bands with their transport sums; 37 atoms; 24 s on 4 CPUs (AMD EPYC)
BoltzTraP2, one fit with the sums for the Hall factor; 37 atoms; 19 s on 16 CPUs (AMD EPYC)

Further known sources of error: the electrons' incomplete convergence.
